# Searches of neighbouring compositions: Be6Si2SeCl24

DFT here is VASP in r²SCAN+rVV10. “The potential” is a learned interatomic potential.

Be2SiCl8, as DFT relaxed it:
Ccce (origin choice 1); a 10.340, b 19.631, c 5.222, α 90.0, β 90.0, γ 90.0
Be 8h 0.750 0.250 0.971
Si 4b 0.000 0.000 0.500
Cl 16i 0.887 0.440 0.222
Cl 16i 0.644 0.194 0.721
Be has 4 Cl at 2.03 Å; Si has 4 Cl at 2.02 Å.

The relaxation of Be2SiCl8 on the coarser k-mesh, printed by the script:
step   energy/eV  volume/Å³  force/(eV/Å)  pressure/GPa  cycles
   1  -161.50605    533.323        0.2193         0.595       8
   2  -161.49775    544.056         0.211         0.386       9
   3  -161.51987    530.045        0.0036         0.096       9

VASP's OSZICAR for Be2SiCl8, on the final 5×3×3 k-mesh:
       N       E                     dE             d eps       ncg     rms          rms(c)
DAV:   1    -0.161535292556E+03   -0.16154E+03   -0.36741E+00  3012   0.819E+00    0.424E+00
DAV:   2    -0.161522324997E+03    0.12968E-01   -0.92102E-02  3384   0.104E+00    0.265E+00
DAV:   3    -0.161520039681E+03    0.22853E-02   -0.29641E-02  3244   0.556E-01    0.282E-01
DAV:   4    -0.161520112921E+03   -0.73241E-04   -0.16793E-03  3448   0.157E-01    0.113E-01
DAV:   5    -0.161520061557E+03    0.51364E-04   -0.34607E-04  3532   0.626E-02    0.561E-02
DAV:   6    -0.161520048269E+03    0.13288E-04   -0.51146E-05  3480   0.363E-02    0.180E-02
DAV:   7    -0.161520035879E+03    0.12390E-04   -0.35276E-05  3384   0.264E-02    0.869E-03
DAV:   8    -0.161520035796E+03    0.83322E-07   -0.14500E-05  2624   0.133E-02
   1 F= -.16152004E+03 E0= -.16152004E+03  d E =-.127248E-13

Be4SiCl12, as DFT relaxed it:
Pm; a 6.683, b 6.684, c 8.890, α 90.0, β 90.1, γ 90.0
Be 2c 0.401 0.755 0.161
Be 1a 0.645 0.000 0.898
Be 1a 0.156 0.000 0.898
Si 1b 0.902 0.500 0.529
Cl 1a 0.901 0.000 0.769
Cl 1a 0.401 0.000 0.299
Cl 2c 0.901 0.254 0.397
Cl 1b 0.656 0.500 0.661
Cl 1b 0.147 0.500 0.661
Cl 2c 0.648 0.753 0.029
Cl 2c 0.154 0.247 0.029
Cl 1a 0.401 0.000 0.759
Cl 1b 0.401 0.500 0.289
Be has 4 Cl at 2.02–2.05 Å; Si has 4 Cl at 2.02 Å.

The relaxation of Be4SiCl12 on the coarser k-mesh, printed by the script:
step   energy/eV  volume/Å³  force/(eV/Å)  pressure/GPa  cycles
   1  -122.42925    397.653        0.1802         0.727       8
   2  -122.42426    405.647        0.1763         0.483      12
   3  -122.44315    397.134        0.0043         0.092      10

VASP's OSZICAR for Be4SiCl12, on the final 4×4×3 k-mesh:
       N       E                     dE             d eps       ncg     rms          rms(c)
DAV:   1    -0.122453513456E+03   -0.12245E+03   -0.28726E+00  3228   0.818E+00    0.342E+00
DAV:   2    -0.122445585368E+03    0.79281E-02   -0.60640E-02  3744   0.982E-01    0.211E+00
DAV:   3    -0.122444400712E+03    0.11847E-02   -0.21503E-02  3566   0.557E-01    0.232E-01
DAV:   4    -0.122444502819E+03   -0.10211E-03   -0.12639E-03  3696   0.152E-01    0.938E-02
DAV:   5    -0.122444463323E+03    0.39495E-04   -0.24782E-04  3742   0.600E-02    0.486E-02
DAV:   6    -0.122444464669E+03   -0.13459E-05   -0.41713E-05  3752   0.310E-02
   1 F= -.12244446E+03 E0= -.12244446E+03  d E =-.635411E-11

SiSeCl8, as DFT relaxed it:
P-1; a 6.221, b 6.235, c 14.071, α 85.9, β 81.8, γ 80.9
Si 2i 0.740 0.301 0.389
Se 2i 0.573 0.251 0.921
Cl 2i 0.272 0.854 0.480
Cl 2i 0.842 0.591 0.395
Cl 2i 0.438 0.346 0.347
Cl 2i 0.954 0.121 0.293
Cl 2i 0.334 0.598 0.909
Cl 2i 0.222 0.098 0.041
Cl 2i 0.461 0.136 0.796
Cl 2i 0.864 0.372 0.845
Si has 4 Cl at 2.02 Å; Se has 4 Cl at 2.18–2.43 Å (and the next at 2.80).

The relaxation of SiSeCl8 on the coarser k-mesh, printed by the script:
step   energy/eV  volume/Å³  force/(eV/Å)  pressure/GPa  cycles
   1  -157.23442      531.2        0.3966         0.923      11
   2  -157.23004    541.894        0.3859         0.703      10
   3  -157.29027    531.611         0.053         0.123      11
   4  -157.29301    533.215        0.0343         0.033      10
   5  -157.29528     532.75        0.0075         0.079      11

VASP's OSZICAR for SiSeCl8, on the final 4×4×2 k-mesh:
       N       E                     dE             d eps       ncg     rms          rms(c)
DAV:   1    -0.157319344877E+03   -0.15732E+03   -0.32978E+00  3848   0.811E+00    0.402E+00
DAV:   2    -0.157295131590E+03    0.24213E-01   -0.11906E-01  4176   0.128E+00    0.264E+00
DAV:   3    -0.157296015640E+03   -0.88405E-03   -0.57902E-02  4408   0.816E-01    0.328E-01
DAV:   4    -0.157295318100E+03    0.69754E-03   -0.10869E-02  4320   0.396E-01    0.202E-01
DAV:   5    -0.157295224160E+03    0.93939E-04   -0.19505E-03  4584   0.132E-01    0.131E-01
DAV:   6    -0.157295165158E+03    0.59003E-04   -0.11579E-04  4504   0.498E-02    0.641E-02
DAV:   7    -0.157295100132E+03    0.65025E-04   -0.72025E-05  4520   0.517E-02    0.203E-02
DAV:   8    -0.157295095406E+03    0.47263E-05   -0.89878E-05  4320   0.271E-02    0.134E-02
DAV:   9    -0.157295089317E+03    0.60892E-05   -0.54904E-06  2896   0.149E-02    0.802E-03
DAV:  10    -0.157295084588E+03    0.47289E-05   -0.56225E-06  3096   0.187E-02
   1 F= -.15729508E+03 E0= -.15729508E+03  d E =-.168283E-23

SiCl4, as DFT relaxed it:
C2/c; a 11.208, b 5.286, c 10.397, α 90.0, β 117.5, γ 90.0
Si 4e 0.000 0.725 0.750
Cl 8f 0.882 0.944 0.803
Cl 8f 0.883 0.495 0.079
Si has 4 Cl at 2.02 Å.

The relaxation of SiCl4 on the coarser k-mesh, printed by the script:
step  energy/eV  volume/Å³  force/(eV/Å)  pressure/GPa  cycles
   1  -77.90845    344.427        0.0188        -0.556       8
   2  -77.93537    337.584        0.0195        -0.538       9
   3  -78.00102    321.199        0.0409        -0.461      10
   4  -78.05795    306.302         0.069        -0.318      10
   5  -78.10688    290.799        0.0832        -0.097       9
   6  -78.13405    273.101        0.0755         0.259      10
   7  -78.13461    273.053        0.0203         0.096      10
   8  -78.13467    273.416        0.0261        -0.012      11
   9  -78.13489    273.156        0.0028         0.074      10

VASP's OSZICAR for SiCl4, on the final 5×4×3 k-mesh:
       N       E                     dE             d eps       ncg     rms          rms(c)
DAV:   1    -0.781464091702E+02   -0.78146E+02   -0.17178E+00  2998   0.783E+00    0.345E+00
DAV:   2    -0.781355099663E+02    0.10899E-01   -0.47007E-02  3380   0.992E-01    0.231E+00
DAV:   3    -0.781351777924E+02    0.33217E-03   -0.21676E-02  3379   0.593E-01    0.137E-01
DAV:   4    -0.781348875564E+02    0.29024E-03   -0.15338E-03  3524   0.198E-01    0.881E-02
DAV:   5    -0.781348878581E+02   -0.30171E-06   -0.23093E-04  3613   0.619E-02    0.528E-02
DAV:   6    -0.781348988294E+02   -0.10971E-04   -0.33371E-05  3588   0.266E-02    0.185E-02
DAV:   7    -0.781349004027E+02   -0.15733E-05   -0.46326E-06  2621   0.125E-02
   1 F= -.78134900E+02 E0= -.78134900E+02  d E =-.164338E-15

The lowest states of the two searches for Be2SiCl8, in the potential:
group   atoms  Å³/atom  meV/atom
Ccce       22    24.24       0.0
Ccce       22    24.24       0.0
Pnc2       22    23.34       0.6
C2         11    24.29       0.7
Cc         22    24.30       0.7
C2         11    24.30       0.7
Pban       22    24.30       0.8
Pban       22    24.30       0.8
P21212     22    24.32       1.0
P-1        22    24.34       1.1
P1         22    23.86       1.6
P1         22    23.83       1.7

The lowest of them:
P2/c; a 11.131, b 5.214, c 10.388, α 90.0, β 117.8, γ 90.0
Be 2f 0.500 0.219 0.250
Be 2f 0.500 0.719 0.250
Si 2e 0.000 0.750 0.250
Cl 4g 0.881 0.471 0.578
Cl 4g 0.881 0.028 0.802
Cl 4g 0.389 0.969 0.089
Cl 4g 0.611 0.469 0.200
Be has 4 Cl at 2.02 Å; Si has 4 Cl at 2.01 Å.

The lowest of them:
P1; a 5.227, b 6.157, c 14.177, α 79.2, β 79.6, γ 65.0
Be 0.561 0.940 0.156
Be 0.062 0.939 0.156
Si 0.197 0.276 0.488
Si 0.420 0.605 0.824
Cl 0.670 0.193 0.190
Cl 0.974 0.397 0.373
Cl 0.571 0.004 0.454
Cl 0.319 0.821 0.262
Cl 0.953 0.686 0.122
Cl 0.305 0.058 0.050
Cl 0.979 0.155 0.602
Cl 0.352 0.333 0.789
Cl 0.644 0.484 0.938
Cl 0.638 0.727 0.710
Cl 0.264 0.549 0.523
Cl 0.046 0.877 0.858
Be has 4 Cl at 2.02 Å; Si has 4 Cl at 2.01–2.02 Å.

The lowest of them:
P1; a 6.361, b 14.008, c 17.660, α 105.0, β 97.4, γ 98.8
Be 0.084 0.979 0.015
Be 0.317 0.413 0.656
Be 0.410 0.846 0.089
Be 0.640 0.279 0.730
Be 0.781 0.177 0.825
Be 0.435 0.574 0.416
Be 0.583 0.479 0.515
Be 0.818 0.913 0.156
Be 0.909 0.346 0.589
Be 0.141 0.779 0.230
Be 0.281 0.677 0.325
Be 0.936 0.074 0.916
Si 0.739 0.273 0.250
Si 0.311 0.471 0.011
Si 0.240 0.773 0.750
Si 0.810 0.971 0.512
Cl 0.416 0.699 0.810
Cl 0.048 0.469 0.680
Cl 0.193 0.744 0.117
Cl 0.533 0.514 0.628
Cl 0.679 0.790 0.066
Cl 0.388 0.340 0.953
Cl 0.929 0.741 0.761
Cl 0.277 0.557 0.937
Cl 0.268 0.874 0.990
Cl 0.461 0.386 0.755
Cl 0.034 0.442 0.052
Cl 0.219 0.108 0.992
Cl 0.308 0.442 0.434
Cl 0.915 0.311 0.811
Cl 0.998 0.650 0.250
Cl 0.763 0.231 0.134
Cl 0.551 0.543 0.104
Cl 0.852 0.423 0.294
Cl 0.458 0.568 0.302
Cl 0.751 0.180 0.938
Cl 0.915 0.199 0.310
Cl 0.549 0.969 0.180
Cl 0.692 0.244 0.617
Cl 0.034 0.014 0.128
Cl 0.178 0.289 0.566
Cl 0.886 0.840 0.453
Cl 0.428 0.242 0.262
Cl 0.776 0.057 0.437
Cl 0.767 0.374 0.490
Cl 0.963 0.886 0.255
Cl 0.532 0.942 0.552
Cl 0.718 0.608 0.493
Cl 0.809 0.941 0.933
Cl 0.416 0.811 0.311
Cl 0.497 0.149 0.750
Cl 0.266 0.732 0.634
Cl 0.050 0.043 0.604
Cl 0.352 0.923 0.795
Cl 0.957 0.068 0.802
Cl 0.250 0.680 0.438
Be has 4 Cl at 2.01–2.04 Å; Si has 4 Cl at 2.01–2.02 Å.

The lowest states of the two searches for Be4SiCl12, in the potential:
group  atoms  Å³/atom  meV/atom
P-4m2     17    23.39       0.0
Amm2      17    23.46       0.4
Pmn21     34    23.54       0.9
C2        17    23.40       2.7
C2        17    23.38       2.7
I222      17    23.44       3.4
C2        17    23.44       3.4
I222      17    23.49       4.0
I222      17    23.49       4.0
P2        17    23.69       5.9
I222      17    23.83       7.8
P1        17    23.83       8.0

The lowest of them:
Pm; a 6.658, b 6.658, c 8.970, α 90.0, β 90.1, γ 90.0
Be 2c 0.401 0.755 0.158
Be 1a 0.645 0.000 0.900
Be 1a 0.156 0.000 0.900
Si 1b 0.902 0.500 0.529
Cl 1a 0.900 0.000 0.773
Cl 1a 0.402 0.000 0.295
Cl 2c 0.902 0.254 0.399
Cl 1b 0.655 0.500 0.659
Cl 1b 0.147 0.500 0.660
Cl 2c 0.648 0.753 0.029
Cl 2c 0.154 0.247 0.029
Cl 1a 0.400 0.000 0.764
Cl 1b 0.402 0.500 0.285
Be has 4 Cl at 2.01–2.04 Å; Si has 4 Cl at 2.01 Å.

The lowest states of the two searches for SiSeCl8, in the potential:
group  atoms  Å³/atom  meV/atom
P-1       20    26.56       0.0
P-1       20    26.72       3.1
P1        20    26.75       3.1
C2        20    26.69       3.2
P1        20    26.75       3.2
P-1       20    27.15       3.2
P1        20    26.79       3.3
P1        20    26.79       4.2
P-1       20    26.78       4.6
P1        20    27.68       5.7
P1        20    27.97       6.7
P1        20    27.89       7.2

The lowest of them:
P-1; a 6.169, b 6.259, c 14.093, α 86.0, β 81.9, γ 80.8
Si 2i 0.738 0.298 0.388
Se 2i 0.571 0.251 0.921
Cl 2i 0.272 0.850 0.480
Cl 2i 0.842 0.586 0.391
Cl 2i 0.434 0.342 0.347
Cl 2i 0.951 0.115 0.293
Cl 2i 0.331 0.590 0.906
Cl 2i 0.216 0.090 0.047
Cl 2i 0.459 0.134 0.799
Cl 2i 0.856 0.376 0.846
Si has 4 Cl at 2.01–2.02 Å; Se has 4 Cl at 2.15–2.41 Å (and the next at 2.86).

The lowest states of the two searches for Si2SeCl12, in the potential:
group  atoms  Å³/atom  meV/atom
P-1       30    26.98       0.0
P1        30    28.36       0.5
P1        30    28.68       1.4
P1        30    29.02       3.0
P-1       30    28.01       3.3
P-1       30    28.00       3.3
P-1       30    27.35       4.0
P-1       30    28.21       5.1
P-1       30    28.29       5.4
P-1       30    28.77       5.5
P1        30    28.41       5.6
P1        30    27.93       5.8

The lowest of them:
P-1; a 9.611, b 9.683, c 10.445, α 68.3, β 63.7, γ 80.3
Si 2i 0.202 0.505 0.749
Si 2i 0.263 0.183 0.424
Se 2i 0.653 0.121 0.986
Cl 2i 0.647 0.738 0.806
Cl 2i 0.239 0.898 0.861
Cl 2i 0.020 0.640 0.817
Cl 2i 0.648 0.491 0.167
Cl 2i 0.423 0.193 0.494
Cl 2i 0.838 0.012 0.848
Cl 2i 0.196 0.971 0.499
Cl 2i 0.875 0.704 0.174
Cl 2i 0.695 0.421 0.479
Cl 2i 0.077 0.310 0.499
Cl 2i 0.492 0.134 0.834
Cl 2i 0.266 0.650 0.160
Si has 4 Cl at 2.00–2.03 Å; Se has 3 Cl at 2.14–2.21 Å (and the next at 2.62).

The lowest states of the two searches for BeSiSeCl10, in the potential:
group  atoms  Å³/atom  meV/atom
P-1       26    26.11       0.0
P-1       26    25.75       0.0
P1        52    28.21       6.8
P1        26    28.23       8.5
P-1       26    25.60       8.8
P1        26    28.62      10.9
P-1       26    27.07      11.7
P1        26    27.43      14.0
P1        52    27.58      14.4
P1        52    27.59      14.4
P21       26    27.22      14.4
P1        26    27.45      14.6

The lowest of them:
P-1; a 7.094, b 8.746, c 12.129, α 109.1, β 101.7, γ 98.0
Be 2i 0.539 0.661 0.512
Si 2i 0.829 0.298 0.151
Se 2i 0.708 0.065 0.671
Cl 2i 0.731 0.956 0.807
Cl 2i 0.582 0.264 0.769
Cl 2i 0.009 0.200 0.727
Cl 2i 0.257 0.945 0.878
Cl 2i 0.069 0.570 0.671
Cl 2i 0.405 0.623 0.919
Cl 2i 0.041 0.328 0.066
Cl 2i 0.347 0.813 0.531
Cl 2i 0.555 0.549 0.637
Cl 2i 0.800 0.797 0.526
Be has 4 Cl at 2.00–2.06 Å; Si has 4 Cl at 2.00–2.02 Å; Se has 3 Cl at 2.14–2.18 Å (and the next at 2.68).

The lowest states of the two searches for Be2SiSeCl12, in the potential:
group  atoms  Å³/atom  meV/atom
Cm        16    23.94       0.0
Cm        16    24.05       0.3
P1        16    24.05       0.4
Cm        16    24.02       0.6
P1        16    24.05       0.7
Cm        16    24.04       0.9
P1        32    25.57       5.5
P1        32    25.76       6.8
P1        32    25.44       8.4
P1        32    25.58       8.9
P1        32    25.48       9.1
P1        32    25.47      10.2

The lowest of them:
P1; a 6.092, b 6.092, c 11.991, α 94.5, β 94.6, γ 119.4
Be 0.130 0.024 0.791
Be 0.796 0.358 0.791
Si 0.345 0.571 0.409
Se 0.839 0.066 0.086
Cl 0.925 0.843 0.196
Cl 0.616 0.152 0.196
Cl 0.535 0.763 0.976
Cl 0.052 0.278 0.463
Cl 0.196 0.084 0.957
Cl 0.295 0.522 0.237
Cl 0.062 0.670 0.726
Cl 0.442 0.290 0.726
Cl 0.673 0.585 0.462
Cl 0.856 0.424 0.957
Cl 0.359 0.899 0.462
Cl 0.823 0.051 0.726
Be has 4 Cl at 1.97–2.07 Å; Si has 4 Cl at 2.00–2.04 Å; Se has 3 Cl at 2.11–2.18 Å (and the next at 2.73).
